# Inelastic neutron scattering: CeV3SbF20, polymorph F3

The nominal charges in CeV3SbF20 are Ce +3, V +4, Sb +5 and F -1.

Inelastic neutron scattering of polymorph F3: peaks of a powder's coherent one-phonon spectrum at 20 K, from the learned potential's phonons, averaged over Q from 2 to 10 1/Å
Polymorph F3's values are those of ordering F3-1 (P1, 50 atoms) alone. It stands for 100% of the weight at 300 K, which is its own and that of any other orderings that weren't calculated and are assigned to it. It is periodic, so disorder among the sites isn't included.
A peak is a bin, 1.30 meV wide, that stands over three combined standard errors above the dip between it and any higher one. The search starts after the first bin that lies wholly above 0.1 THz, and at most the ten highest are listed. The spectrum is highest at 1.9 meV, with S = 0.2602 ±0.0045, but that bin doesn't pass this test, so the table omits it.
| Energy (meV) | THz | S (fm² per meV and atom) | Standard error of S over ten batches of directions |
| --- | --- | --- | --- |
| 7.1 | 1.73 | 0.1610 | ±0.0024 |
| 11.0 | 2.67 | 0.1486 | ±0.0016 |
| 17.5 | 4.24 | 0.0952 | ±0.0014 |
| 20.1 | 4.87 | 0.0968 | ±0.0012 |
| 24.0 | 5.81 | 0.0775 | ±0.0008 |
| 34.4 | 8.32 | 0.0592 | ±0.0005 |
| 43.5 | 10.52 | 0.0266 | ±0.0004 |
| 61.7 | 14.91 | 0.0130 | ±0.0002 |
| 64.3 | 15.54 | 0.0122 | ±0.0002 |
| 74.6 | 18.05 | 0.0121 | ±0.0001 |

Limits and warnings
The bars cover the sampling alone. Incoherent scattering, absorption, scattering by several phonons and the modes' widths are left out, as is which Q and E an instrument can reach.
In F3 43% of the rms force at 300 K isn't harmonic, so its values at that temperature and above are rough.
No separate long-range electric term is added to the phonons, so the splitting of longitudinal from transverse optical modes is missing at Γ and rough near it.
The potential has no spins, and magnetic scattering is left out.

Wall time and hardware
The phonons, the pair distributions and the neutron spectra together, in the learned potential, for F3 (50 atoms in the cell): 112 s on one H100 and 20 CPU cores, both shared with up to five other calculations.
